# Inelastic neutron scattering: Sn2B2OF8, polymorph F1

The nominal charges in Sn2B2OF8 are Sn +2, B +3, O -2 and F -1.

Inelastic neutron scattering of polymorph F1: peaks of a powder's coherent one-phonon spectrum at 20 K, from the learned potential's phonons, averaged over Q from 2 to 10 1/Å
Polymorph F1's values are those of ordering S3 (P1, 26 atoms) alone. It stands for 100% of the weight at 300 K, which is its own and that of any other orderings that weren't calculated and are assigned to it. It is periodic, so disorder among the sites isn't included.
A peak is a bin, 1.30 meV wide, that stands over three combined standard errors above the dip between it and any higher one. The search starts after the first bin that lies wholly above 0.1 THz, and at most the ten highest are listed.
| Energy (meV) | THz | S (fm² per meV and atom) | Standard error of S over ten batches of directions |
| --- | --- | --- | --- |
| 5.9 | 1.42 | 0.2313 | ±0.0023 |
| 9.8 | 2.36 | 0.2168 | ±0.0040 |
| 16.3 | 3.94 | 0.1163 | ±0.0011 |
| 18.9 | 4.57 | 0.0986 | ±0.0019 |
| 21.5 | 5.20 | 0.0839 | ±0.0019 |
| 31.9 | 7.72 | 0.0284 | ±0.0004 |
| 37.1 | 8.98 | 0.0645 | ±0.0012 |
| 39.7 | 9.61 | 0.0557 | ±0.0009 |
| 55.4 | 13.39 | 0.0308 | ±0.0006 |
| 58.0 | 14.02 | 0.0384 | ±0.0006 |

Limits and warnings
The bars cover the sampling alone. Incoherent scattering, absorption, scattering by several phonons and the modes' widths are left out, as is which Q and E an instrument can reach.
With the force constants interpolated between the supercell's own wave vectors, F1 has imaginary modes down to 0.33i THz, which are left out of any sum that meets them. At q = (0, 1/8, 0) in the conventional cell's reciprocal axes, interpolation gives 0.33i THz, and a supercell that holds that wave vector gives 0.35 THz. So that mode is an artefact of the interpolation. False softness tends to overstate the atoms' thermal motion, and makes other values that hang on the lowest modes less sure.
In F1 41% of the rms force at 600 K isn't harmonic, so its values at that temperature and above are rough.
No separate long-range electric term is added to the phonons, so the splitting of longitudinal from transverse optical modes is missing at Γ and rough near it.
Neutrons are strongly absorbed by natural B, and that absorption is left out.

Wall time and hardware
The phonons, the pair distributions and the neutron spectra together, in the learned potential, for F1 (26 atoms in the cell): 40 s on one H100 and 20 CPU cores, both shared with up to five other calculations.
